# A search for the first reaction for F1-1: BaCaPb4Br2O5

Its self-consistent runs, the preliminary ones and those for corrections included. Energies and band edges depend on the cutoff and k-points, and different programs and functionals share no zero
| Program | Functional | Cutoff (eV) | Cell | Å³/atom | k-points | Energy (eV) | Pressure (GPa) | Largest force (eV/Å) |
| --- | --- | --- | --- | --- | --- | --- | --- | --- |
| VASP | r2scan+rvv10 (spin) | 500 | Ca1O1 | 13.799 | 16 | −24.02246 |  | 0.0000 |
| VASP | r2scan+rvv10 | 600 | Ca1O1 | 13.624 | 10 | −24.03012 | 0.025 | 0.0000 |
| VASP | r2scan+rvv10 | 600 | Ca1O1 | 13.624 | 35 | −24.03063 | 0.027 | 0.0000 |
| VASP | r2scan+rvv10 (spin) | 500 | Pb2O2 | 21.230 | 15 | −127.69111 |  | 0.1246 |
| VASP | r2scan+rvv10 | 600 | Pb2O2 | 19.862 | 9 | −127.71699 | 0.053 | 0.0000 |
| VASP | r2scan+rvv10 | 600 | Pb2O2 | 19.862 | 39 | −127.71954 | 0.024 | 0.0107 |
| VASP | r2scan+rvv10 (spin) | 500 | Ba8Br12O2 | 33.883 | 4 | −446.03759 |  | 0.0298 |
| VASP | r2scan+rvv10 | 600 | Ba8Br12O2 | 33.075 | 4 | −446.09392 | 0.010 | 0.0030 |
| VASP | r2scan+rvv10 | 600 | Ba8Br12O2 | 33.075 | 9 | −446.09965 | 0.012 | 0.0045 |
| VASP | r2scan+rvv10 (spin) | 500 | Pb26Br12O20 | 25.391 | 4 | −1789.74697 |  | 0.0701 |
| VASP | r2scan+rvv10 | 600 | Pb26Br12O20 | 23.958 | 3 | −1790.13455 | 0.042 | 0.0099 |
| VASP | r2scan+rvv10 | 600 | Pb26Br12O20 | 23.958 | 6 | −1790.12357 | 0.028 | 0.0126 |
| VASP | r2scan+rvv10 (spin) | 500 | Mg4O8 | 9.434 | 8 | −85.56784 |  | 0.1088 |
| VASP | r2scan+rvv10 | 600 | Mg4O8 | 9.289 | 6 | −85.58660 | 0.085 | 0.0065 |
| VASP | r2scan+rvv10 | 600 | Mg4O8 | 9.289 | 22 | −85.58614 | 0.089 | 0.0067 |
| VASP | r2scan+rvv10 (spin) | 500 | Mg1O1 | 9.263 | 16 | −15.89598 |  | 0.0000 |
| VASP | r2scan+rvv10 | 600 | Mg1O1 | 9.173 | 16 | −15.89379 | 0.041 | 0.0000 |
| VASP | r2scan+rvv10 | 600 | Mg1O1 | 9.173 | 47 | −15.89402 | 0.042 | 0.0000 |
| VASP | r2scan+rvv10 (spin) | 500 | Mg12O12 | 9.341 | 7 | −189.66485 |  | 0.0317 |
| VASP | r2scan+rvv10 | 600 | Mg12O12 | 9.227 | 6 | −189.64492 | 0.024 | 0.0032 |
| VASP | r2scan+rvv10 | 600 | Mg12O12 | 9.227 | 14 | −189.64770 | 0.016 | 0.0028 |
| VASP | r2scan+rvv10 (spin) | 500 | Mg8O8 | 9.372 | 8 | −126.07959 |  | 0.0653 |
| VASP | r2scan+rvv10 | 600 | Mg8O8 | 9.251 | 8 | −126.07333 | 0.035 | 0.0068 |
| VASP | r2scan+rvv10 | 600 | Mg8O8 | 9.251 | 21 | −126.07379 | 0.041 | 0.0067 |
| VASP | r2scan+rvv10 (spin) | 500 | Ba1Ca1Mg30O32 | 9.869 | 6 | −533.14241 |  | 0.1629 |
| VASP | r2scan+rvv10 | 600 | Ba1Ca1Mg30O32 | 9.768 | 4 | −533.15854 | −0.018 | 0.0101 |
| VASP | r2scan+rvv10 | 600 | Ba1Ca1Mg30O32 | 9.768 | 9 | −533.16039 | −0.019 | 0.0103 |
| VASP | r2scan+rvv10 (spin) | 500 | Pb12Br8O8 | 26.248 | 6 | −852.57243 |  | 0.0310 |
| VASP | r2scan+rvv10 | 600 | Pb12Br8O8 | 25.278 | 3 | −852.62087 | 0.001 | 0.0035 |
| VASP | r2scan+rvv10 | 600 | Pb12Br8O8 | 25.278 | 12 | −852.67798 | −0.047 | 0.0152 |
